# A search for hops corrected by DFT for F1-1: Mg5Zn4O2F14

Its self-consistent runs
| Program | Functional | Cutoff (eV) | Cell | Å³/atom | k-points | Energy (eV) | Pressure (GPa) | Largest force (eV/Å) |
| --- | --- | --- | --- | --- | --- | --- | --- | --- |
| VASP | r2scan+rvv10 (charge -2) | 600 | Mg20Zn15O8F56 | 11.256 | 1 | −720.70647 | 2.007 | 1.6266 |
| VASP | r2scan+rvv10 (charge -2) | 600 | Mg20Zn15O8F56 | 11.256 | 1 | −721.34181 | 2.143 | 0.9975 |
| VASP | r2scan+rvv10 (charge -2) | 600 | Mg20Zn15O8F56 | 11.256 | 1 | −721.53986 | 2.024 | 0.1524 |
| VASP | r2scan+rvv10 (charge -2) | 600 | Mg20Zn15O8F56 | 11.256 | 1 | −720.70680 | 1.960 | 1.7060 |
| VASP | r2scan+rvv10 (charge -2) | 600 | Mg20Zn15O8F56 | 11.256 | 1 | −721.42163 | 2.163 | 0.5434 |
| VASP | r2scan+rvv10 (charge -2) | 600 | Mg20Zn15O8F56 | 11.256 | 1 | −721.53023 | 2.023 | 0.1327 |
| VASP | r2scan+rvv10 (charge -2) | 600 | Mg20Zn15O8F56 | 11.256 | 1 | −720.91865 | 2.191 | 1.1776 |
| VASP | r2scan+rvv10 (charge -2) | 600 | Mg20Zn15O8F56 | 11.256 | 1 | −721.67375 | 2.290 | 0.2262 |
| VASP | r2scan+rvv10 (charge -2) | 600 | Mg20Zn15O8F56 | 11.256 | 1 | −721.71184 | 2.404 | 0.2658 |
| VASP | r2scan+rvv10 (charge -2) | 600 | Mg20Zn15O8F56 | 11.256 | 1 | −720.07691 | 1.803 | 1.5349 |
| VASP | r2scan+rvv10 (charge -2) | 600 | Mg20Zn15O8F56 | 11.256 | 1 | −720.69913 | 1.598 | 0.7256 |
| VASP | r2scan+rvv10 (charge -2) | 600 | Mg20Zn15O8F56 | 11.256 | 1 | −720.85801 | 1.781 | 0.1698 |
| VASP | r2scan+rvv10 (charge -2) | 600 | Mg20Zn15O8F56 | 11.256 | 1 | −720.84285 | 1.701 | 0.2461 |
| VASP | r2scan+rvv10 (charge -2) | 600 | Mg20Zn15O8F56 | 11.256 | 1 | −720.86997 | 1.694 | 0.1352 |
| VASP | r2scan+rvv10 (charge -2) | 600 | Mg20Zn15O8F56 | 11.256 | 1 | −720.84344 | 1.634 | 0.7321 |
| VASP | r2scan+rvv10 (charge -2) | 600 | Mg20Zn15O8F56 | 11.256 | 1 | −720.84006 | 1.655 | 0.2682 |
| VASP | r2scan+rvv10 (charge -2) | 600 | Mg20Zn15O8F56 | 11.256 | 1 | −720.81459 | 1.458 | 0.3998 |
| VASP | r2scan+rvv10 (charge -2) | 600 | Mg20Zn15O8F56 | 11.256 | 1 | −720.84557 | 1.409 | 0.5692 |
| VASP | r2scan+rvv10 (charge -2) | 600 | Mg20Zn15O8F56 | 11.256 | 1 | −720.87711 | 1.586 | 0.4220 |
| VASP | r2scan+rvv10 (charge -2) | 600 | Mg20Zn15O8F56 | 11.256 | 1 | −720.65629 | 1.595 | 2.2855 |
